# Inelastic neutron scattering: ZnFeNiI6, polymorph F2

The nominal charges in ZnFeNiI6 are Zn +2, Fe +2, Ni +2 and I -1.

Inelastic neutron scattering of polymorph F2: peaks of a powder's coherent one-phonon spectrum at 20 K, from the learned potential's phonons, averaged over Q from 2 to 10 1/Å
Polymorph F2 is an ensemble of orderings, and the values are those of ordering F2-18 (P1, 36 atoms) alone. It stands for 80% of the weight at 300 K, which is its own and that of any other orderings that weren't calculated and are assigned to it. It is periodic, so disorder among the sites isn't included.
A peak is a bin, 0.34 meV wide, that stands over three combined standard errors above the dip between it and any higher one. The search starts after the first bin that lies wholly above 0.1 THz, and at most the ten highest are listed.
| Energy (meV) | THz | S (fm² per meV and atom) | Standard error of S over ten batches of directions |
| --- | --- | --- | --- |
| 5.7 | 1.38 | 0.2866 | ±0.0091 |
| 8.1 | 1.96 | 0.2829 | ±0.0089 |
| 9.5 | 2.29 | 0.2569 | ±0.0055 |
| 11.9 | 2.88 | 0.1404 | ±0.0044 |
| 14.3 | 3.46 | 0.0892 | ±0.0015 |
| 17.1 | 4.13 | 0.3887 | ±0.0121 |
| 17.8 | 4.29 | 0.4804 | ±0.0070 |
| 21.2 | 5.13 | 0.1876 | ±0.0085 |
| 24.7 | 5.96 | 0.0414 | ±0.0016 |

Limits and warnings
The bars cover the sampling alone. Incoherent scattering, absorption, scattering by several phonons and the modes' widths are left out, as is which Q and E an instrument can reach.
In F2 43% of the rms force at 600 K isn't harmonic, so its values at that temperature and above are rough.
No separate long-range electric term is added to the phonons, so the splitting of longitudinal from transverse optical modes is missing at Γ and rough near it.
The potential has no spins, and magnetic scattering is left out.

Wall time and hardware
The phonons, the pair distributions and the neutron spectra together, in the learned potential, for F2 (36 atoms in the cell): 14 s on one H100 and 20 CPU cores, both shared with up to five other calculations.
